# Carrier masses: Sn4B6Pb5O18, polymorph S98

The nominal charges in Sn4B6Pb5O18 are Sn +2, B +3, Pb +2 and O -2.

Band edges (VASP, r²SCAN without spin–orbit coupling; interpolated by BoltzTraP2)
| State | Share that it stands for at 300 K | k-points | Valence top (eV) | Conduction bottom (eV) | Gap (eV) | Fit's miss at held-out points (meV) |
| --- | --- | --- | --- | --- | --- | --- |
| S98 | 1.00 | 211 | 2.478 | 4.630 | 2.152 | 0.4 |

Effective masses at 300 K and a net doping of 10¹⁷ per cm³, in mₑ (BoltzTraP2; the conductivity mass is the harmonic mean of three perpendicular axes; k and [u v w], a lattice direction within 8°, refer to the cell that was run, which may be oblique and unlike the conventional one, and directions in round brackets are Cartesian in its frame; ± is the largest change with a tenth of the k-points left out)
| State | Carriers | Edge's character in the run that relaxed the cell | Edge at k | Valleys there, with spin | Band's width (eV) | Conductivity mass | Lightest | Heaviest | Density-of-states mass |
| --- | --- | --- | --- | --- | --- | --- | --- | --- | --- |
| S98 | holes | O p 47%, Sn s 20%, Sn p 14%, Pb s 11% | (0, 0.5, 0) | 2 | 0.69 | 1.33 ± 0.01 | 0.93 along (−0.59, 0.80, −0.11) | 3.1 along [0 0 1] | 1.3 |
| S98 | electrons | Pb p 30%, O p 22%, Sn p 21% | (0.452, −0.312, 0.306) | 4 | 0.75 | 1.38 ± 0.01 | 0.96 along [−1 0 1] | 4.1 along (−0.33, 0.90, −0.30) | 2.1 |

The undoped crystal, with the gap for atoms at rest widened by 1.25 eV, as the dielectric-dependent hybrid of r²SCAN widens it
| State | T (K) | Gap (eV) | N_c (per cm³) | N_v (per cm³) | Carriers of each kind (per cm³) |
| --- | --- | --- | --- | --- | --- |
| S98 | 300 | 3.40 | 7.7×10¹⁹ | 3.7×10¹⁹ | 1.4×10⁻⁹ |
| S98 | 600 | 3.40 | 2.4×10²⁰ | 1.1×10²⁰ | 8.3×10⁵ |
| S98 | 900 | 3.40 | 4.3×10²⁰ | 2.0×10²⁰ | 8.7×10¹⁰ |

The doped crystal at 300 K with one time between collisions (none for a conductivity mass over 3, and no Hall factor across an axis with such a mass)
| State | Carriers | Hall factor at 10¹⁷, for a field along the lightest, middle and heaviest axes |
| --- | --- | --- |
| S98 | holes | none, none, 1.00 |
| S98 | electrons | none, none, 1.05 |

No mobility from the Boltzmann equation
For holes and electrons: It would need the static permittivity and the elastic constants of this cell from DFT.

Wall time and hardware
VASP, r²SCAN, the density and the bands at 211 k-points, with their fit; 33 atoms; 8616 s on 16 CPUs (AMD EPYC)
BoltzTraP2, four fits of the bands with their transport sums; 33 atoms; 15 s on 4 CPUs (AMD EPYC)
BoltzTraP2, one fit with the sums for the Hall factor; 33 atoms; 4 s on 16 CPUs (AMD EPYC)
